# Inelastic neutron scattering: VCo5F20, polymorph S6

The nominal charges in VCo5F20 are V +5, Co +3 and F -1.

Inelastic neutron scattering of polymorph S6: peaks of a powder's coherent one-phonon spectrum at 20 K, from the learned potential's phonons, averaged over Q from 2 to 10 1/Å
A peak is a bin, 1.30 meV wide, that stands over three combined standard errors above the dip between it and any higher one. The search starts after the first bin that lies wholly above 0.1 THz, and at most the ten highest are listed.
| Energy (meV) | THz | S (fm² per meV and atom) | Standard error of S over ten batches of directions |
| --- | --- | --- | --- |
| 5.9 | 1.42 | 0.1707 | ±0.0025 |
| 8.5 | 2.05 | 0.1217 | ±0.0016 |
| 12.4 | 2.99 | 0.1168 | ±0.0012 |
| 20.2 | 4.88 | 0.0901 | ±0.0017 |
| 33.2 | 8.02 | 0.0481 | ±0.0005 |
| 38.4 | 9.28 | 0.0642 | ±0.0009 |
| 56.6 | 13.69 | 0.0154 | ±0.0004 |
| 61.8 | 14.95 | 0.0155 | ±0.0002 |
| 72.2 | 17.46 | 0.0096 | ±0.0002 |
| 76.1 | 18.41 | 0.0114 | ±0.0002 |

Limits and warnings
The bars cover the sampling alone. Incoherent scattering, absorption, scattering by several phonons and the modes' widths are left out, as is which Q and E an instrument can reach.
In S6 47% of the rms force at 600 K isn't harmonic, so its values at that temperature and above are rough.
No separate long-range electric term is added to the phonons, so the splitting of longitudinal from transverse optical modes is missing at Γ and rough near it.
The potential has no spins, and magnetic scattering is left out.

Wall time and hardware
The phonons, the pair distributions and the neutron spectra together, in the learned potential, for S6 (52 atoms in the cell): 99 s on one H100 and 20 CPU cores, both shared with up to five other calculations.
